# Excerpts of the DFT runs: Ca2Hf3Se8S24

Calculated with VASP (r²SCAN+rVV10).

The nominal charges in Ca2Hf3Se8S24 are Ca +2, Hf +4, Se +4 and S -2.

VASP, the last line of OSZICAR for every state that had DFT:
polymorph S2, state S2, 37 atoms: 1 F= -.48975590E+03 E0= -.48975590E+03  d E =-.358708E-26
    E0 / atoms = -489.75590 / 37 = -13.23665 eV
polymorph S3, state S3, 37 atoms: 1 F= -.48974923E+03 E0= -.48974923E+03  d E =-.261823E-27
    E0 / atoms = -489.74923 / 37 = -13.23647 eV
polymorph S5, state S5, 37 atoms: 1 F= -.48970192E+03 E0= -.48970192E+03  d E =-.543219E-12
    E0 / atoms = -489.70192 / 37 = -13.23519 eV
polymorph S1, state S1, 37 atoms: 1 F= -.48969672E+03 E0= -.48969672E+03  d E =-.940521E-14
    E0 / atoms = -489.69672 / 37 = -13.23505 eV
polymorph S6, state S6, 37 atoms: 1 F= -.48968566E+03 E0= -.48968566E+03  d E =-.129604E-58
    E0 / atoms = -489.68566 / 37 = -13.23475 eV
polymorph S7, state S7, 37 atoms: 1 F= -.48966059E+03 E0= -.48966059E+03  d E =-.471916E-12
    E0 / atoms = -489.66059 / 37 = -13.23407 eV
polymorph S4, state S4, 37 atoms: 1 F= -.48965375E+03 E0= -.48965375E+03  d E =-.230032E-22
    E0 / atoms = -489.65375 / 37 = -13.23389 eV
polymorph S8, state S8, 37 atoms: 1 F= -.48961497E+03 E0= -.48961497E+03  d E =-.474856E-37
    E0 / atoms = -489.61497 / 37 = -13.23284 eV
polymorph S30, state S30, 37 atoms: 1 F= -.48953931E+03 E0= -.48953931E+03  d E =-.918248E-14
    E0 / atoms = -489.53931 / 37 = -13.23079 eV
polymorph S22, state S22, 37 atoms: 1 F= -.48950771E+03 E0= -.48950771E+03  d E =-.431135E-21
    E0 / atoms = -489.50771 / 37 = -13.22994 eV
polymorph S237, state S237, 37 atoms: 1 F= -.48905111E+03 E0= -.48905111E+03  d E =-.145334E-14
    E0 / atoms = -489.05111 / 37 = -13.21760 eV
polymorph S546, state S546, 37 atoms: 1 F= -.48881346E+03 E0= -.48881346E+03  d E =-.273246E-28
    E0 / atoms = -488.81346 / 37 = -13.21117 eV

VASP's OSZICAR for state S2:
       N       E                     dE             d eps       ncg     rms          rms(c)
DAV:   1    -0.489798358163E+03   -0.48980E+03   -0.93233E+00  3840   0.913E+00    0.507E+01
DAV:   2    -0.489778308861E+03    0.20049E-01   -0.74292E-01  5600   0.381E+00    0.454E+01
DAV:   3    -0.490412119385E+03   -0.63381E+00   -0.34374E+00  4960   0.508E+00    0.101E+02
DAV:   4    -0.489723105129E+03    0.68901E+00   -0.20915E+00  4864   0.452E+00    0.445E+00
DAV:   5    -0.489756155606E+03   -0.33050E-01   -0.37547E-01  4680   0.143E+00    0.629E+00
DAV:   6    -0.489756197146E+03   -0.41540E-04   -0.16763E-02  5136   0.513E-01    0.312E+00
DAV:   7    -0.489755920708E+03    0.27644E-03   -0.20798E-03  5080   0.129E-01    0.905E-01
DAV:   8    -0.489755907074E+03    0.13634E-04   -0.35059E-04  5296   0.545E-02    0.475E-01
DAV:   9    -0.489755904968E+03    0.21060E-05   -0.19293E-05  2736   0.161E-02
   1 F= -.48975590E+03 E0= -.48975590E+03  d E =-.358708E-26

VASP's OUTCAR for state S2, positions and forces, with the atoms in the order S S S S S S S S S S S S S S S S S S S S S S S S Ca Ca Se Se Se Se Se Se Se Se Hf Hf Hf:
 POSITION                                       TOTAL-FORCE (eV/Angst)
 -----------------------------------------------------------------------------------
      5.49634      0.59964      2.05445        -0.004157     -0.000148      0.010324
      6.96073      6.51393     11.93841        -0.007157      0.001878      0.005602
      3.89278      7.76403      9.39456         0.001537      0.003642      0.003363
      6.34809      3.75978      4.10055        -0.002886      0.001104      0.004603
      1.58066      6.25486      6.11184        -0.003634      0.007309     -0.000145
      8.57985      7.07119      4.52348        -0.003988     -0.001857      0.003556
      6.63128      9.48795      5.31663        -0.001475     -0.001191     -0.001589
      7.18878      8.88678      9.21800        -0.014882      0.009028      0.001389
      8.39932      3.41852      3.94532        -0.000062     -0.007813      0.002036
      5.53815      3.23697     11.92580        -0.002997      0.007289      0.003577
      3.45620      8.80934      3.78172         0.007513     -0.006441      0.015467
      7.24750      3.26874     10.90175         0.004561      0.002262      0.002312
      3.65411      5.85502      8.69292         0.005255     -0.011109     -0.006513
      2.20838      4.75377      9.89016        -0.008883      0.017186      0.008673
      6.08803      6.35700      6.97612        -0.002555      0.009351      0.008643
      9.73777      9.71504      6.62839         0.005551      0.008275     -0.006512
      2.06782      4.60883     13.53753        -0.003944     -0.003661     -0.002273
      2.80747      2.91802      9.33863         0.005360     -0.019158     -0.005847
      2.26157      2.69782      7.28232        -0.003079      0.002042      0.003756
      8.58441      7.34140      9.28367         0.014074     -0.015166      0.003880
      5.58119      6.83979      2.33912        -0.001061      0.002901     -0.002511
      7.00034      1.80504      1.40244         0.000496      0.005335     -0.011291
      6.65420      4.06112      9.07910         0.005358     -0.004736     -0.005540
      3.94129      3.03524      6.12727         0.000783      0.001744     -0.010702
      3.95789      8.11758      6.39283        -0.004090      0.013495     -0.004754
      7.74073      4.12953      6.51275        -0.011504      0.001333     -0.012399
      1.54152      4.71673      1.13988         0.002475      0.007247      0.003023
      5.52243      5.41648      0.71030         0.006011     -0.004451      0.001185
      3.80084      6.59896      3.67002         0.000120     -0.003311     -0.006510
      2.78586      2.69735      1.48878         0.002712     -0.001631      0.001464
      2.28651      8.21055     12.64927         0.003998     -0.006263     -0.005882
      4.31642      9.50724     12.73216        -0.004219      0.006807     -0.002818
      5.02825      5.55566     11.97822         0.002682     -0.003394      0.004087
      0.30453      0.19083      0.48673         0.000242      0.003451     -0.000725
      6.87107      1.30036      4.05076         0.001769     -0.014068      0.004449
      6.11683      6.52352      9.58870         0.009646     -0.004505     -0.002532
      8.03358      7.96522      6.90384         0.000428     -0.002776     -0.002846
 -----------------------------------------------------------------------------------
    total drift:                                0.001049      0.000761      0.002173
